# Phonons of RbSr2Cl5 in DFT: Rb3SrCaCdCl9

Calculated with VASP (r²SCAN+rVV10) and phonopy.

## The displacements

| Run | Atom | Displacement (Å) | Energy above the undisplaced cell (meV) | Restoring force over displacement (eV/Å²) | Electronic steps |
| --- | --- | --- | --- | --- | --- |
| 1 | Cl 1 | 0.0150 0.0132 −0.0000 | 0.71 | 3.747 | 11 |
| 2 | Cl 1 | −0.0150 0.0132 0.0000 | 0.63 | 3.545 | 11 |
| 3 | Cl 1 | −0.0001 0.0000 0.0200 | 0.36 | 1.998 | 11 |
| 4 | Cl 9 | 0.0150 0.0132 −0.0000 | 0.69 | 3.071 | 11 |
| 5 | Cl 9 | −0.0150 0.0132 0.0000 | 0.55 | 2.327 | 11 |
| 6 | Cl 9 | −0.0001 0.0000 0.0200 | 0.67 | 3.161 | 11 |
| 7 | Cl 17 | 0.0150 0.0132 −0.0000 | 0.71 | 3.247 | 11 |
| 8 | Cl 17 | −0.0150 0.0132 0.0000 | 0.53 | 2.624 | 11 |
| 9 | Cl 17 | −0.0001 0.0000 0.0200 | 0.62 | 3.479 | 11 |
| 10 | Cl 25 | 0.0150 0.0132 −0.0000 | 0.62 | 3.014 | 11 |
| 11 | Cl 25 | −0.0150 0.0132 0.0000 | 0.62 | 3.054 | 11 |
| 12 | Cl 25 | −0.0001 0.0000 0.0200 | 0.96 | 3.621 | 11 |
| 13 | Cl 33 | 0.0150 0.0132 −0.0000 | 0.90 | 4.643 | 11 |
| 14 | Cl 33 | −0.0150 0.0132 0.0000 | 0.73 | 3.643 | 11 |
| 15 | Cl 33 | −0.0001 0.0000 0.0200 | 0.87 | 3.266 | 11 |
| 16 | Rb 41 | 0.0150 0.0132 −0.0000 | 0.39 | 2.461 | 11 |
| 17 | Rb 41 | −0.0150 0.0132 0.0000 | 0.33 | 1.851 | 11 |
| 18 | Rb 41 | −0.0001 0.0000 0.0200 | 0.21 | 1.634 | 11 |
| 19 | Sr 49 | 0.0150 0.0132 −0.0000 | 0.74 | 3.887 | 11 |
| 20 | Sr 49 | −0.0150 0.0132 0.0000 | 0.93 | 5.109 | 11 |
| 21 | Sr 49 | −0.0001 0.0000 0.0200 | 0.82 | 4.917 | 11 |
| 22 | Sr 57 | 0.0150 0.0132 −0.0000 | 1.20 | 5.489 | 11 |
| 23 | Sr 57 | −0.0150 0.0132 0.0000 | 1.30 | 6.065 | 11 |
| 24 | Sr 57 | −0.0001 0.0000 0.0200 | 0.99 | 4.820 | 11 |
| 25 | Cl 1 | −0.0150 −0.0132 0.0000 | 0.80 | 3.640 | 11 |
| 26 | Cl 1 | 0.0150 −0.0132 −0.0000 | 0.78 | 3.325 | 11 |
| 27 | Cl 1 | 0.0001 0.0000 −0.0200 | 0.47 | 1.947 | 11 |
| 28 | Cl 9 | −0.0150 −0.0132 0.0000 | 0.60 | 3.129 | 11 |
| 29 | Cl 9 | 0.0150 −0.0132 −0.0000 | 0.38 | 2.190 | 11 |
| 30 | Cl 9 | 0.0001 0.0000 −0.0200 | 0.64 | 3.184 | 11 |
| 31 | Cl 17 | −0.0150 −0.0132 0.0000 | 0.64 | 3.350 | 11 |
| 32 | Cl 17 | 0.0150 −0.0132 −0.0000 | 0.52 | 2.473 | 11 |
| 33 | Cl 17 | 0.0001 0.0000 −0.0200 | 0.78 | 3.366 | 11 |
| 34 | Cl 25 | −0.0150 −0.0132 0.0000 | 0.62 | 3.016 | 11 |
| 35 | Cl 25 | 0.0150 −0.0132 −0.0000 | 0.65 | 3.066 | 11 |
| 36 | Cl 25 | 0.0001 0.0000 −0.0200 | 0.53 | 3.628 | 11 |
| 37 | Cl 33 | −0.0150 −0.0132 0.0000 | 0.98 | 4.531 | 11 |
| 38 | Cl 33 | 0.0150 −0.0132 −0.0000 | 0.73 | 3.461 | 11 |
| 39 | Cl 33 | 0.0001 0.0000 −0.0200 | 0.49 | 3.295 | 11 |
| 40 | Rb 41 | −0.0150 −0.0132 0.0000 | 0.63 | 2.469 | 11 |
| 41 | Rb 41 | 0.0150 −0.0132 −0.0000 | 0.45 | 1.868 | 11 |
| 42 | Rb 41 | 0.0001 0.0000 −0.0200 | 0.48 | 1.671 | 11 |
| 43 | Sr 49 | −0.0150 −0.0132 0.0000 | 0.85 | 3.913 | 11 |
| 44 | Sr 49 | 0.0150 −0.0132 −0.0000 | 1.14 | 5.089 | 11 |
| 45 | Sr 49 | 0.0001 0.0000 −0.0200 | 1.18 | 4.908 | 11 |
| 46 | Sr 57 | −0.0150 −0.0132 0.0000 | 1.03 | 5.482 | 11 |
| 47 | Sr 57 | 0.0150 −0.0132 −0.0000 | 1.17 | 6.085 | 11 |
| 48 | Sr 57 | 0.0001 0.0000 −0.0200 | 0.99 | 4.875 | 11 |

## The run that the report quotes

```
DAV:   5    -0.847063255775E+03   -0.83650E-03   -0.16769E-02   768   0.225E-01    0.475E-01
DAV:   6    -0.847062896012E+03    0.35976E-03   -0.12508E-03   920   0.548E-02    0.327E-01
DAV:   7    -0.847062703362E+03    0.19265E-03   -0.38602E-04   760   0.340E-02    0.123E-01
DAV:   8    -0.847062664100E+03    0.39262E-04   -0.12683E-04   800   0.182E-02    0.428E-02
DAV:   9    -0.847062648319E+03    0.15781E-04   -0.38717E-05   864   0.170E-02    0.806E-02
DAV:  10    -0.847062651359E+03   -0.30392E-05   -0.39474E-05   760   0.101E-02    0.565E-02
DAV:  11    -0.847062651731E+03   -0.37229E-06   -0.42276E-06   560   0.410E-03
   1 F= -.84706265E+03 E0= -.84706265E+03  d E =-.106267E-15
```

```
  FREE ENERGIE OF THE ION-ELECTRON SYSTEM (eV)
  ---------------------------------------------------
  free  energy   TOTEN  =      -847.06265173 eV

  energy  without entropy=     -847.06265173  energy(sigma->0) =     -847.06265173
 POSITION                                       TOTAL-FORCE (eV/Angst)
 -----------------------------------------------------------------------------------
      4.79368      6.48162      7.28681         0.036095     -0.011019      0.015872
     -4.17941      6.48162      7.29210        -0.002538      0.005065      0.002969
     -4.84374      9.25508      5.28227        -0.000992     -0.003342     -0.003040
      4.12935      9.25508      5.27699         0.005033     -0.010240     -0.002050
     -4.86877     10.41580     11.56681         0.000365      0.005874     -0.003319
      4.10432     10.41580     11.56153         0.002046      0.004749     -0.002457
      4.81871      5.32090      1.00227        -0.001420     -0.004861      0.003375
     -4.15438      5.32090      1.00756        -0.000872     -0.005273      0.002831
     -7.09360      9.16520      8.62545         0.000558     -0.003349     -0.000962
      1.87949      9.16520      8.62017         0.005295     -0.018509     -0.013166
      7.04354      6.57151      3.94363        -0.002970      0.005599      0.001950
     -1.92955      6.57151      3.94891        -0.001751      0.002214     -0.001095
     -1.95458     13.09937     10.23345        -0.002223     -0.003339     -0.000307
     -1.95458      5.23102     10.23345        -0.000836     -0.006384      0.001486
      1.90452      2.63733      2.33563         0.000697      0.005224      0.000207
      1.90452     10.50568      2.33563         0.002282      0.005678     -0.002337
      1.99114      5.42484      9.83387         0.001494     -0.002290      0.001840
      1.99114     13.29319      9.83387        -0.002237     -0.000081      0.004526
     -2.04119     10.31186      2.73521        -0.000652      0.002702     -0.005994
     -2.04119      2.44351      2.73521         0.002259      0.000871     -0.003866
     -2.06622      9.35902      9.01975        -0.000303      0.000198     -0.003246
      6.90687      9.35902      9.01447         0.000997     -0.002688     -0.005242
      2.01617      6.37768      3.54933         0.003230     -0.003906      0.002446
     -6.95693      6.37768      3.55462        -0.002028      0.002364      0.004078
      1.89165      4.30677      6.31206         0.005882     -0.011916     -0.011372
      1.89165     12.17512      6.31206        -0.000056      0.003175     -0.010681
     -1.94171     11.42993      6.25703        -0.003170      0.002996      0.011424
     -1.94171      3.56158      6.25703         0.001293     -0.002285      0.010442
     -1.96674      8.24095     12.54157        -0.000062      0.000570      0.010772
      7.00635      8.24095     12.53628         0.000470      0.000273      0.010506
      1.91668      7.49575      0.02752         0.000720     -0.001678     -0.010343
     -7.05641      7.49575      0.03280        -0.001017      0.000154     -0.010679
      0.30725      2.65730     11.33112         0.001619      0.002327     -0.009932
      0.30725     10.52565     11.33112         0.000690      0.003445     -0.008544
     -0.35730     13.07940      1.23796        -0.001816     -0.001373      0.009385
     -0.35730      5.21105      1.23796        -0.000471     -0.003113      0.010009
     -0.38233     14.45983      7.52250        -0.003445      0.003729      0.009219
     -0.38233      6.59147      7.52250         0.017227      0.001468      0.004607
      0.33227      1.27688      5.04658         0.000821     -0.001452     -0.008871
      0.33227      9.14523      5.04658         0.018556     -0.020471      0.000331
      4.53013      7.42716     10.47404         0.001015      0.009083      0.010347
     -4.44296      7.42716     10.47932         0.002818      0.006346      0.006613
     -4.58019      8.30955      2.09504        -0.001220     -0.007303     -0.006806
      4.39291      8.30955      2.08976        -0.002534     -0.005520     -0.008018
     -4.60522     11.36133      8.37958         0.000060      0.001533     -0.004196
      4.36788     11.36133      8.37430        -0.004170      0.006874     -0.006580
      4.55516      4.37537      4.18950         0.005900     -0.012006      0.001922
     -4.41793      4.37537      4.19478         0.001671     -0.006023      0.006682
     -0.03804      7.65420     10.34459        -0.000828      0.008366      0.002507
     -0.03804     15.52255     10.34459        -0.000610      0.005160      0.010127
     -0.01202      8.08250      2.22449         0.000427     -0.001441     -0.002350
     -0.01202      0.21415      2.22449         0.002547     -0.006695     -0.010117
     -0.03705     11.58837      8.50903         0.005576     -0.000453     -0.011253
     -0.03705      3.72002      8.50903        -0.003286      0.009769     -0.006870
     -0.01301      4.14833      4.06005        -0.006847     -0.003908      0.006382
     -0.01301     12.01668      4.06005         0.000703     -0.014045      0.011531
      2.22093      7.31700      6.37357        -0.102023      0.063134      0.001862
     -6.76721      7.33019      6.37886         0.001144     -0.008731     -0.000517
     -2.25594      8.40651      6.19551         0.013154      0.004318     -0.000437
      6.71715      8.40651      6.19022         0.007686      0.012399     -0.002534
     -2.28097     11.26436     12.48005         0.002249     -0.007717      0.001157
     -2.28097      3.39601     12.48005        -0.000381     -0.004708     -0.000091
      2.23092      4.47234      0.08903        -0.000983      0.005897     -0.000035
      2.23092     12.34069      0.08903        -0.000835      0.004565     -0.000093
 -----------------------------------------------------------------------------------
    total drift:                               -0.000152     -0.000014     -0.000002
```

## Frequencies at the wave vectors that the supercell holds, in THz

(0.500, 0.500, 0.000): 1.28 1.28 1.40 1.40 1.57 1.57 1.68 1.68 1.74 1.74 1.77 1.77 2.09 2.09 2.17 2.17 2.19 2.19 2.23 2.23 2.34 2.34 2.40 2.40 2.66 2.66 2.77 2.77 2.85 2.85 2.92 2.92 2.97 2.97 3.21 3.21 3.29 3.29 3.33 3.33 3.42 3.42 3.66 3.66 3.76 3.76 3.94 3.94 4.07 4.07 4.18 4.18 4.29 4.29 4.37 4.37 4.48 4.48 4.58 4.58 4.72 4.72 4.80 4.80 4.87 4.87 4.97 4.97 5.03 5.03 5.21 5.21 5.36 5.36 5.56 5.56 5.59 5.59 5.67 5.67 5.75 5.75 5.98 5.98 6.04 6.04 6.12 6.12 6.38 6.38 6.52 6.52 6.60 6.60 6.76 6.76

Further known sources of error: the phonons' missing dipole–dipole term.
